# Thermal expansion and heat capacity: LiInAgAuI6, polymorph S96

The nominal charges in LiInAgAuI6 are Li +1, In +3, Ag +1, Au +1 and I -1.

Thermal expansion and heat capacity of polymorph S96, from harmonic phonons in the learned potential
| At 300 K | Value | Error bar | The bar covers |
| --- | --- | --- | --- |
| Volume expansion, first order (10⁻⁶/K) | 109.2 | ±0.2 | supercell, mesh and strain |
| Grüneisen parameter, αBV/Cv | 1.18 | ±0.01 | supercell, mesh and strain |
| Cp (J/(K mol of atoms)) | 25.16 | ±0.02 | supercell, mesh and strain; the expansion's bar |
| Vibrational entropy (J/(K mol of atoms)) | 52.21 | ±0.01 | supercell, mesh and strain |
| Static bulk modulus (GPa) | 12.0 | ±0.1 | supercell, mesh and strain |
| Cp (J/(g K)) | 0.212 | ±0.001 | supercell, mesh and strain; the expansion's bar |
| Debye temperature of the hot limit, from the mean square frequency (K) | 242 | not calculated | nothing |

Linear expansion of S96 at 300 K, to first order (10⁻⁶/K)
| Run | Along a | Along b | Along c | Least principal value | Middle | Greatest |
| --- | --- | --- | --- | --- | --- | --- |
| Main | 18.7 | 56.0 | 33.9 | 18.2 | 27.4 | 63.6 |
| Repeated with other settings | 4.1 | 63.1 | 38.3 | 3.6 | 32.2 | 73.5 |

Against temperature
| T (K) | Volume expansion, first order (10⁻⁶/K) | Volume expansion, quasi-harmonic over volume (10⁻⁶/K) | Cp, first order (J/(g K)) | Bulk modulus, quasi-harmonic over volume (GPa) |
| --- | --- | --- | --- | --- |
| 100 | 98.3 | none | 0.172 | none |
| 200 | 106.8 | none | 0.202 | none |
| 300 | 109.2 | none | 0.212 | none |
| 400 | 110.1 | none | 0.217 | none |

Sources of the error bar on the first-order volume expansion of S96, added in quadrature
| Source | Arithmetic | Change (10⁻⁶/K) |
| --- | --- | --- |
| supercell, mesh and strain | 109.36 − 109.15 | 0.21 |

Limits and warnings
No bar covers anharmonicity beyond the quasi-harmonic level or the functional's error.
For S96 the route over volume gave too little to compare with, so the expansion's bar lacks the two theories' difference, which may be its largest part.
For these phonons DFT's structure of S96 was relaxed afresh in the learned potential, which changed it by −3.0% in volume and up to 0.60 Å in an atom's place. The phonons are those of the result, which can differ from the search's structure too.
In S96 64% of the rms force at 600 K isn't harmonic, so its values at that temperature and above are rough.
For Ag in S96 61% of the rms force isn't harmonic at 300 K, so that element's motion is rough from there.
No separate long-range electric term is added to the phonons, so the splitting of longitudinal from transverse optical modes is missing at Γ and rough near it.
Values above room temperature assume that the phase survives.

Wall time and hardware
The relaxation and the phonons at rest, under strain and at each volume, with their tests, in the learned potential, for S96 (40 atoms in the cell): 52 s on one H100 and 20 CPU cores, both shared with up to five other calculations.
